# Powder patterns and thermal motion: Ba2Ge3Br16, polymorph S7

DFT here is VASP in r²SCAN+rVV10.

The nominal charges in Ba2Ge3Br16 are Ba +2, Ge +4 and Br -1.

Conventional cell of polymorph S7 in DFT, without thermal expansion
| Space group | a (Å) | b | c | α (°) | β | γ |
| --- | --- | --- | --- | --- | --- | --- |
| P1 | 9.839 | 9.958 | 17.742 | 89.3 | 84.0 | 60.8 |

Its highest X-ray peaks from 2θ = 3.1° to 70°, simulated for a wavelength of 1.5406 Å and lines 0.12° wide, each given by the reflection that adds the most at its top, and how far the learned potential's own cell would shift that
| h k l | d (Å) | 2θ (°) | Peak's height (highest = 100) | Shift in 2θ (°) |
| --- | --- | --- | --- | --- |
| 0 0 3 | 5.876 | 15.07 | 100 | −0.04 |
| 2 2 3 | 3.566 | 24.95 | 80 | 0.03 |
| 0 1 5 | 3.216 | 27.71 | 95 | −0.09 |
| 1 3 −2 | 3.074 | 29.02 | 80 | 0.09 |
| 2 0 −4 | 2.906 | 30.74 | 100 | −0.05 |
| 2 −2 0 | 2.493 | 36.00 | 72 | 0.14 |

Mean square displacements in S7 at 300 K, in the learned potential (Å²)
| Ge | Br | Ba |
| --- | --- | --- |
| 0.0447 | 0.0642 | 0.0347 |

Limits and warnings
Texture, absorption, anomalous scattering and diffuse scattering are left out.
No thermal expansion could be calculated for S7, so its cell is the static one, and a warm sample's lines would shift.
In S7 53% of the rms force at 300 K isn't harmonic, so its values at that temperature and above are rough.
No separate long-range electric term is added to the phonons, so the splitting of longitudinal from transverse optical modes is missing at Γ and rough near it.
